# Tests for magnetic moments: Sn4B6Pb5O18

The nominal charges in Sn4B6Pb5O18 are Sn +2, B +3, Pb +2 and O -2.

Our DFT code, spin-polarised r²SCAN, polymorph F1 (state F1-1), seeded moments: parallel (some lines and columns)
Crystal: 33 atoms, lattice volume = 544.187 Å³
Starting moments: Σ|m| = 33 μB on 33 of 33 sites
SCF iter   1: F=-94936.780169 eV  dr2=3.11e1  M=0.000 μB ∫|m|=3.524 μB
SCF iter   2: F=-94944.673114 eV  dr2=1.21e1  M=0.000 μB ∫|m|=2.635 μB
SCF iter  10: F=-94948.885369 eV  dr2=1.61e-5  M=0.000 μB ∫|m|=0.100 μB
SCF iter  18: F=-94948.885769 eV  dr2=2.32e-11  M=0.000 μB ∫|m|=0.000 μB
SCF converged after 18 iterations
Magnetization: 0.0000 μB (126.0000 up, 126.0000 down)
Absolute magnetization: 0.0000 μB (∫|ρ↑−ρ↓|, with the PAW one-centre terms)
E sigma→0 (E₀):  -94948.885769 eV

Our DFT code, spin-polarised r²SCAN, polymorph F1 (state F1-1), seeded moments: opposed 1 (some lines and columns)
Crystal: 33 atoms, lattice volume = 544.187 Å³
Starting moments: Σ|m| = 33 μB on 33 of 33 sites
SCF iter   1: F=-94935.994055 eV  dr2=3.07e1  M=0.000 μB ∫|m|=5.833 μB
SCF iter   2: F=-94944.006296 eV  dr2=1.20e1  M=0.000 μB ∫|m|=4.818 μB
SCF iter  10: F=-94948.885051 eV  dr2=1.23e-5  M=0.000 μB ∫|m|=0.137 μB
SCF iter  19: F=-94948.885769 eV  dr2=8.96e-12  M=0.000 μB ∫|m|=0.000 μB
SCF converged after 19 iterations
Magnetization: 0.0000 μB (126.0000 up, 126.0000 down)
Absolute magnetization: 0.0000 μB (∫|ρ↑−ρ↓|, with the PAW one-centre terms)
E sigma→0 (E₀):  -94948.885769 eV

Our DFT code, spin-polarised r²SCAN, polymorph F1 (state F1-1), seeded moments: opposed 2 (some lines and columns)
Crystal: 33 atoms, lattice volume = 544.187 Å³
Starting moments: Σ|m| = 33 μB on 33 of 33 sites
SCF iter   1: F=-94936.184429 eV  dr2=3.07e1  M=0.000 μB ∫|m|=4.959 μB
SCF iter   2: F=-94944.153119 eV  dr2=1.20e1  M=0.000 μB ∫|m|=4.063 μB
SCF iter  10: F=-94948.884898 eV  dr2=1.49e-5  M=0.000 μB ∫|m|=0.143 μB
SCF iter  19: F=-94948.885769 eV  dr2=1.62e-11  M=0.000 μB ∫|m|=0.000 μB
SCF converged after 19 iterations
Magnetization: 0.0000 μB (126.0000 up, 126.0000 down)
Absolute magnetization: 0.0001 μB (∫|ρ↑−ρ↓|, with the PAW one-centre terms)
E sigma→0 (E₀):  -94948.885769 eV

Our DFT code, spin-polarised r²SCAN, polymorph F3 (state F3-1), seeded moments: parallel (some lines and columns)
Crystal: 33 atoms, lattice volume = 523.214 Å³
Starting moments: Σ|m| = 33 μB on 33 of 33 sites
SCF iter   1: F=-94937.737195 eV  dr2=2.88e1  M=0.000 μB ∫|m|=3.476 μB
SCF iter   2: F=-94945.104540 eV  dr2=1.09e1  M=0.000 μB ∫|m|=2.606 μB
SCF iter  10: F=-94948.590739 eV  dr2=1.19e-5  M=0.000 μB ∫|m|=0.092 μB
SCF iter  18: F=-94948.591073 eV  dr2=9.66e-12  M=0.000 μB ∫|m|=0.000 μB
SCF converged after 18 iterations
Magnetization: 0.0000 μB (126.0000 up, 126.0000 down)
Absolute magnetization: 0.0000 μB (∫|ρ↑−ρ↓|, with the PAW one-centre terms)
E sigma→0 (E₀):  -94948.591073 eV

Our DFT code, spin-polarised r²SCAN, polymorph F3 (state F3-1), seeded moments: opposed 1 (some lines and columns)
Crystal: 33 atoms, lattice volume = 523.214 Å³
Starting moments: Σ|m| = 33 μB on 33 of 33 sites
SCF iter   1: F=-94937.007067 eV  dr2=2.84e1  M=0.000 μB ∫|m|=5.428 μB
SCF iter   2: F=-94944.451054 eV  dr2=1.09e1  M=0.000 μB ∫|m|=4.475 μB
SCF iter  10: F=-94948.589958 eV  dr2=1.39e-5  M=0.000 μB ∫|m|=0.162 μB
SCF iter  19: F=-94948.591073 eV  dr2=2.44e-11  M=0.000 μB ∫|m|=0.000 μB
SCF converged after 19 iterations
Magnetization: 0.0000 μB (126.0000 up, 126.0000 down)
Absolute magnetization: 0.0001 μB (∫|ρ↑−ρ↓|, with the PAW one-centre terms)
E sigma→0 (E₀):  -94948.591073 eV

Our DFT code, spin-polarised r²SCAN, polymorph F3 (state F3-1), seeded moments: opposed 2 (some lines and columns)
Crystal: 33 atoms, lattice volume = 523.214 Å³
Starting moments: Σ|m| = 33 μB on 33 of 33 sites
SCF iter   1: F=-94937.127682 eV  dr2=2.85e1  M=0.000 μB ∫|m|=5.082 μB
SCF iter   2: F=-94944.567543 eV  dr2=1.09e1  M=0.000 μB ∫|m|=4.152 μB
SCF iter  10: F=-94948.590049 eV  dr2=1.51e-5  M=0.000 μB ∫|m|=0.152 μB
SCF iter  19: F=-94948.591073 eV  dr2=1.53e-11  M=0.000 μB ∫|m|=0.000 μB
SCF converged after 19 iterations
Magnetization: 0.0000 μB (126.0000 up, 126.0000 down)
Absolute magnetization: 0.0001 μB (∫|ρ↑−ρ↓|, with the PAW one-centre terms)
E sigma→0 (E₀):  -94948.591073 eV

Our DFT code, spin-polarised r²SCAN, polymorph S113, seeded moments: parallel (some lines and columns)
Crystal: 33 atoms, lattice volume = 530.006 Å³
Starting moments: Σ|m| = 33 μB on 33 of 33 sites
SCF iter   1: F=-94935.231537 eV  dr2=3.25e1  M=0.000 μB ∫|m|=3.564 μB
SCF iter   2: F=-94943.918768 eV  dr2=1.26e1  M=0.000 μB ∫|m|=2.649 μB
SCF iter  10: F=-94948.474651 eV  dr2=1.96e-5  M=0.000 μB ∫|m|=0.085 μB
SCF iter  19: F=-94948.474953 eV  dr2=1.46e-11  M=0.000 μB ∫|m|=0.000 μB
SCF converged after 19 iterations
Magnetization: 0.0000 μB (126.0000 up, 126.0000 down)
Absolute magnetization: 0.0001 μB (∫|ρ↑−ρ↓|, with the PAW one-centre terms)
E sigma→0 (E₀):  -94948.474953 eV

Our DFT code, spin-polarised r²SCAN, polymorph S113, seeded moments: opposed 1 (some lines and columns)
Crystal: 33 atoms, lattice volume = 530.006 Å³
Starting moments: Σ|m| = 33 μB on 33 of 33 sites
SCF iter   1: F=-94934.479752 eV  dr2=3.21e1  M=0.000 μB ∫|m|=5.766 μB
SCF iter   2: F=-94943.288129 eV  dr2=1.25e1  M=0.000 μB ∫|m|=4.771 μB
SCF iter  10: F=-94948.474432 eV  dr2=2.92e-5  M=0.000 μB ∫|m|=0.115 μB
SCF iter  19: F=-94948.474953 eV  dr2=2.63e-11  M=0.000 μB ∫|m|=0.000 μB
SCF converged after 19 iterations
Magnetization: 0.0000 μB (126.0000 up, 126.0000 down)
Absolute magnetization: 0.0001 μB (∫|ρ↑−ρ↓|, with the PAW one-centre terms)
E sigma→0 (E₀):  -94948.474953 eV

Our DFT code, spin-polarised r²SCAN, polymorph S113, seeded moments: opposed 2 (some lines and columns)
Crystal: 33 atoms, lattice volume = 530.006 Å³
Starting moments: Σ|m| = 33 μB on 33 of 33 sites
SCF iter   1: F=-94934.694426 eV  dr2=3.22e1  M=0.000 μB ∫|m|=4.900 μB
SCF iter   2: F=-94943.468464 eV  dr2=1.25e1  M=0.000 μB ∫|m|=3.978 μB
SCF iter  11: F=-94948.474901 eV  dr2=2.10e-5  M=0.000 μB ∫|m|=0.025 μB
SCF iter  20: F=-94948.474953 eV  dr2=2.13e-11  M=0.000 μB ∫|m|=0.000 μB
SCF converged after 20 iterations
Magnetization: 0.0000 μB (126.0000 up, 126.0000 down)
Absolute magnetization: 0.0000 μB (∫|ρ↑−ρ↓|, with the PAW one-centre terms)
E sigma→0 (E₀):  -94948.474953 eV

Our DFT code, spin-polarised r²SCAN, polymorph S83, seeded moments: parallel (some lines and columns)
Crystal: 33 atoms, lattice volume = 535.394 Å³
Starting moments: Σ|m| = 33 μB on 33 of 33 sites
SCF iter   1: F=-94935.230811 eV  dr2=3.29e1  M=0.000 μB ∫|m|=3.570 μB
SCF iter   2: F=-94944.037651 eV  dr2=1.27e1  M=0.000 μB ∫|m|=2.654 μB
SCF iter  10: F=-94948.644890 eV  dr2=2.48e-5  M=0.000 μB ∫|m|=0.094 μB
SCF iter  19: F=-94948.645253 eV  dr2=1.25e-11  M=0.000 μB ∫|m|=0.000 μB
SCF converged after 19 iterations
Magnetization: 0.0000 μB (126.0000 up, 126.0000 down)
Absolute magnetization: 0.0000 μB (∫|ρ↑−ρ↓|, with the PAW one-centre terms)
E sigma→0 (E₀):  -94948.645253 eV

Our DFT code, spin-polarised r²SCAN, polymorph S83, seeded moments: opposed 1 (some lines and columns)
Crystal: 33 atoms, lattice volume = 535.394 Å³
Starting moments: Σ|m| = 33 μB on 33 of 33 sites
SCF iter   1: F=-94934.507599 eV  dr2=3.25e1  M=0.000 μB ∫|m|=5.612 μB
SCF iter   2: F=-94943.427121 eV  dr2=1.27e1  M=0.000 μB ∫|m|=4.621 μB
SCF iter  11: F=-94948.645214 eV  dr2=2.21e-5  M=0.000 μB ∫|m|=0.021 μB
SCF iter  20: F=-94948.645253 eV  dr2=1.68e-11  M=0.000 μB ∫|m|=0.000 μB
SCF converged after 20 iterations
Magnetization: 0.0000 μB (126.0000 up, 126.0000 down)
Absolute magnetization: 0.0000 μB (∫|ρ↑−ρ↓|, with the PAW one-centre terms)
E sigma→0 (E₀):  -94948.645253 eV

Our DFT code, spin-polarised r²SCAN, polymorph S83, seeded moments: opposed 2 (some lines and columns)
Crystal: 33 atoms, lattice volume = 535.394 Å³
Starting moments: Σ|m| = 33 μB on 33 of 33 sites
SCF iter   1: F=-94934.530125 eV  dr2=3.27e1  M=0.000 μB ∫|m|=5.034 μB
SCF iter   2: F=-94943.511143 eV  dr2=1.27e1  M=0.000 μB ∫|m|=4.101 μB
SCF iter  11: F=-94948.645213 eV  dr2=2.25e-5  M=0.000 μB ∫|m|=0.021 μB
SCF iter  20: F=-94948.645253 eV  dr2=1.77e-11  M=0.000 μB ∫|m|=0.000 μB
SCF converged after 20 iterations
Magnetization: 0.0000 μB (126.0000 up, 126.0000 down)
Absolute magnetization: 0.0000 μB (∫|ρ↑−ρ↓|, with the PAW one-centre terms)
E sigma→0 (E₀):  -94948.645253 eV

Our DFT code, spin-polarised r²SCAN, polymorph S84, seeded moments: parallel (some lines and columns)
Crystal: 33 atoms, lattice volume = 536.537 Å³
Starting moments: Σ|m| = 33 μB on 33 of 33 sites
SCF iter   1: F=-94935.192925 eV  dr2=3.26e1  M=0.000 μB ∫|m|=3.532 μB
SCF iter   2: F=-94944.046839 eV  dr2=1.25e1  M=0.000 μB ∫|m|=2.650 μB
SCF iter  10: F=-94948.589363 eV  dr2=2.36e-5  M=0.000 μB ∫|m|=0.089 μB
SCF iter  19: F=-94948.589712 eV  dr2=2.07e-11  M=0.000 μB ∫|m|=0.000 μB
SCF converged after 19 iterations
Magnetization: 0.0000 μB (126.0000 up, 126.0000 down)
Absolute magnetization: 0.0001 μB (∫|ρ↑−ρ↓|, with the PAW one-centre terms)
E sigma→0 (E₀):  -94948.589712 eV

Our DFT code, spin-polarised r²SCAN, polymorph S84, seeded moments: opposed 1 (some lines and columns)
Crystal: 33 atoms, lattice volume = 536.537 Å³
Starting moments: Σ|m| = 33 μB on 33 of 33 sites
SCF iter   1: F=-94934.403432 eV  dr2=3.22e1  M=0.000 μB ∫|m|=5.722 μB
SCF iter   2: F=-94943.538535 eV  dr2=1.22e1  M=0.000 μB ∫|m|=4.722 μB
SCF iter  11: F=-94948.589668 eV  dr2=2.39e-5  M=0.000 μB ∫|m|=0.022 μB
SCF iter  20: F=-94948.589712 eV  dr2=1.66e-11  M=0.000 μB ∫|m|=0.000 μB
SCF converged after 20 iterations
Magnetization: 0.0000 μB (126.0000 up, 126.0000 down)
Absolute magnetization: 0.0000 μB (∫|ρ↑−ρ↓|, with the PAW one-centre terms)
E sigma→0 (E₀):  -94948.589712 eV

Our DFT code, spin-polarised r²SCAN, polymorph S84, seeded moments: opposed 2 (some lines and columns)
Crystal: 33 atoms, lattice volume = 536.537 Å³
Starting moments: Σ|m| = 33 μB on 33 of 33 sites
SCF iter   1: F=-94934.689012 eV  dr2=3.21e1  M=0.000 μB ∫|m|=4.899 μB
SCF iter   2: F=-94943.699482 eV  dr2=1.22e1  M=0.000 μB ∫|m|=4.014 μB
SCF iter  11: F=-94948.589657 eV  dr2=2.29e-5  M=0.000 μB ∫|m|=0.027 μB
SCF iter  20: F=-94948.589712 eV  dr2=2.11e-11  M=0.000 μB ∫|m|=0.000 μB
SCF converged after 20 iterations
Magnetization: 0.0000 μB (126.0000 up, 126.0000 down)
Absolute magnetization: 0.0000 μB (∫|ρ↑−ρ↓|, with the PAW one-centre terms)
E sigma→0 (E₀):  -94948.589712 eV

Our DFT code, spin-polarised r²SCAN, polymorph S98, seeded moments: parallel (some lines and columns)
Crystal: 33 atoms, lattice volume = 527.473 Å³
Starting moments: Σ|m| = 33 μB on 33 of 33 sites
SCF iter   1: F=-94934.920242 eV  dr2=3.28e1  M=0.000 μB ∫|m|=3.528 μB
SCF iter   2: F=-94944.071826 eV  dr2=1.25e1  M=0.000 μB ∫|m|=2.628 μB
SCF iter  10: F=-94948.584299 eV  dr2=2.91e-5  M=0.000 μB ∫|m|=0.086 μB
SCF iter  19: F=-94948.584611 eV  dr2=1.21e-11  M=0.000 μB ∫|m|=0.000 μB
SCF converged after 19 iterations
Magnetization: 0.0000 μB (126.0000 up, 126.0000 down)
Absolute magnetization: 0.0000 μB (∫|ρ↑−ρ↓|, with the PAW one-centre terms)
E sigma→0 (E₀):  -94948.584611 eV

Our DFT code, spin-polarised r²SCAN, polymorph S98, seeded moments: opposed 1 (some lines and columns)
Crystal: 33 atoms, lattice volume = 527.473 Å³
Starting moments: Σ|m| = 33 μB on 33 of 33 sites
SCF iter   1: F=-94934.100432 eV  dr2=3.24e1  M=0.000 μB ∫|m|=5.679 μB
SCF iter   2: F=-94943.546029 eV  dr2=1.22e1  M=0.000 μB ∫|m|=4.680 μB
SCF iter  11: F=-94948.584566 eV  dr2=2.54e-5  M=0.000 μB ∫|m|=0.022 μB
SCF iter  20: F=-94948.584611 eV  dr2=1.99e-11  M=0.000 μB ∫|m|=0.000 μB
SCF converged after 20 iterations
Magnetization: 0.0000 μB (126.0000 up, 126.0000 down)
Absolute magnetization: 0.0000 μB (∫|ρ↑−ρ↓|, with the PAW one-centre terms)
E sigma→0 (E₀):  -94948.584611 eV

Our DFT code, spin-polarised r²SCAN, polymorph S98, seeded moments: opposed 2 (some lines and columns)
Crystal: 33 atoms, lattice volume = 527.473 Å³
Starting moments: Σ|m| = 33 μB on 33 of 33 sites
SCF iter   1: F=-94934.273823 eV  dr2=3.25e1  M=0.000 μB ∫|m|=4.936 μB
SCF iter   2: F=-94943.673597 eV  dr2=1.22e1  M=0.000 μB ∫|m|=4.034 μB
SCF iter  11: F=-94948.584556 eV  dr2=2.38e-5  M=0.000 μB ∫|m|=0.026 μB
SCF iter  20: F=-94948.584611 eV  dr2=2.26e-11  M=0.000 μB ∫|m|=0.000 μB
SCF converged after 20 iterations
Magnetization: 0.0000 μB (126.0000 up, 126.0000 down)
Absolute magnetization: 0.0000 μB (∫|ρ↑−ρ↓|, with the PAW one-centre terms)
E sigma→0 (E₀):  -94948.584611 eV

Our DFT code, spin-polarised r²SCAN, polymorph S99, seeded moments: parallel (some lines and columns)
Crystal: 33 atoms, lattice volume = 535.967 Å³
Starting moments: Σ|m| = 33 μB on 33 of 33 sites
SCF iter   1: F=-94936.062409 eV  dr2=3.16e1  M=0.000 μB ∫|m|=3.546 μB
SCF iter   2: F=-94944.335173 eV  dr2=1.22e1  M=0.000 μB ∫|m|=2.644 μB
SCF iter  10: F=-94948.618044 eV  dr2=1.99e-5  M=0.000 μB ∫|m|=0.083 μB
SCF iter  19: F=-94948.618329 eV  dr2=1.26e-11  M=0.000 μB ∫|m|=0.000 μB
SCF converged after 19 iterations
Magnetization: 0.0000 μB (126.0000 up, 126.0000 down)
Absolute magnetization: 0.0000 μB (∫|ρ↑−ρ↓|, with the PAW one-centre terms)
E sigma→0 (E₀):  -94948.618329 eV

Our DFT code, spin-polarised r²SCAN, polymorph S99, seeded moments: opposed 1 (some lines and columns)
Crystal: 33 atoms, lattice volume = 535.967 Å³
Starting moments: Σ|m| = 33 μB on 33 of 33 sites
SCF iter   1: F=-94935.335477 eV  dr2=3.12e1  M=0.000 μB ∫|m|=5.858 μB
SCF iter   2: F=-94943.682590 eV  dr2=1.22e1  M=0.000 μB ∫|m|=4.828 μB
SCF iter  10: F=-94948.617801 eV  dr2=2.56e-5  M=0.000 μB ∫|m|=0.113 μB
SCF iter  19: F=-94948.618329 eV  dr2=1.73e-11  M=0.000 μB ∫|m|=0.000 μB
SCF converged after 19 iterations
Magnetization: 0.0000 μB (126.0000 up, 126.0000 down)
Absolute magnetization: 0.0000 μB (∫|ρ↑−ρ↓|, with the PAW one-centre terms)
E sigma→0 (E₀):  -94948.618329 eV

Our DFT code, spin-polarised r²SCAN, polymorph S99, seeded moments: opposed 2 (some lines and columns)
Crystal: 33 atoms, lattice volume = 535.967 Å³
Starting moments: Σ|m| = 33 μB on 33 of 33 sites
SCF iter   1: F=-94935.391386 eV  dr2=3.14e1  M=0.000 μB ∫|m|=4.963 μB
SCF iter   2: F=-94943.815333 eV  dr2=1.22e1  M=0.000 μB ∫|m|=4.031 μB
SCF iter  11: F=-94948.618284 eV  dr2=1.91e-5  M=0.000 μB ∫|m|=0.024 μB
SCF iter  20: F=-94948.618329 eV  dr2=2.14e-11  M=0.000 μB ∫|m|=0.000 μB
SCF converged after 20 iterations
Magnetization: 0.0000 μB (126.0000 up, 126.0000 down)
Absolute magnetization: 0.0000 μB (∫|ρ↑−ρ↓|, with the PAW one-centre terms)
E sigma→0 (E₀):  -94948.618329 eV
